# The removal of one atom for S4: Y2V4Cu3O16

Its self-consistent runs, the preliminary ones and those for corrections included. Energies and band edges depend on the cutoff and k-points, and different programs and functionals share no zero
| Program | Functional | Cutoff (eV) | Cell | Å³/atom | k-points | Energy (eV) | Pressure (GPa) | Largest force (eV/Å) |
| --- | --- | --- | --- | --- | --- | --- | --- | --- |
| VASP | r2scan+rvv10 (spin) | 600 | Y2Cu2V4O16 | 12.119 | 10 | −275.64598 | −0.637 | 0.6458 |
| VASP | r2scan+rvv10 (spin) | 600 | Y2Cu2V4O16 | 12.119 | 10 | −275.64598 | −0.652 | 0.6447 |
| VASP | r2scan+rvv10 (spin) | 600 | Y2Cu2V4O16 | 12.119 | 10 | −275.64598 | −0.639 | 0.6459 |
| VASP | r2scan+rvv10 (spin) | 600 | Y2Cu2V4O16 | 12.119 | 10 | −275.64598 | −0.634 | 0.6455 |
| VASP | r2scan+rvv10 | 600 | Y2Cu2V4O16 | 12.038 | 10 | −275.70586 | 0.143 | 0.0169 |
| VASP | r2scan+rvv10 (spin) | 600 | Y2Cu2V4O16 | 12.039 | 10 | −275.70605 | −0.103 | 0.0124 |
| VASP | r2scan+rvv10 (spin) | 600 | Y2Cu2V4O16 | 12.032 | 10 | −275.70580 | −0.001 | 0.0139 |
| VASP | r2scan+rvv10 (spin) | 600 | Y2Cu2V4O16 | 12.041 | 10 | −275.70594 | −0.068 | 0.0222 |
| VASP | r2scan+rvv10 (spin) | 600 | Y2Cu2V4O16 | 12.041 | 10 | −275.70588 | −0.067 | 0.0222 |
| VASP | r2scan+rvv10 | 600 | Y2Cu2V4O16 | 12.042 | 10 | −275.70553 | 0.033 | 0.0200 |
| VASP | r2scan+rvv10 | 600 | Y2Cu2V4O16 | 12.042 | 26 | −275.70558 | 0.009 | 0.0204 |
| VASP | r2scan+rvv10 (spin) | 600 | Y2Cu3V4O16 | 11.585 | 10 | −289.41832 | −0.003 | 0.0151 |
| VASP | r2scan+rvv10 (spin) | 600 | Y2Cu3V4O16 | 11.585 | 26 | −289.41822 | 0.014 | 0.0148 |
| VASP | r2scan+rvv10 (spin) | 600 | Y2Cu3V4O16 | 11.574 | 10 | −288.88286 | 0.065 | 0.0303 |
| VASP | r2scan+rvv10 (spin) | 600 | Y2Cu3V4O16 | 11.574 | 26 | −288.88207 | 0.039 | 0.0316 |
